# Searches of neighbouring compositions: K2AgPb3AuO6

DFT here is VASP in r²SCAN+rVV10. “The potential” is a learned interatomic potential.

K2Pb2O5, as DFT relaxed it:
P21/m; a 7.112, b 3.297, c 12.455, α 90.0, β 105.6, γ 90.0
K 2e 0.047 0.750 0.878
K 2e 0.350 0.750 0.367
Pb 2e 0.867 0.250 0.381
Pb 2e 0.547 0.750 0.887
O 2e 0.433 0.750 0.710
O 2e 0.252 0.750 0.114
O 2e 0.639 0.750 0.076
O 2e 0.180 0.250 0.505
O 2e 0.034 0.250 0.702
K has 6 or 7 O at 2.61–3.03 Å; Pb has 6 O at 2.13–2.34 Å.

The relaxation of K2Pb2O5 on the coarser k-mesh, printed by the script:
step   energy/eV  volume/Å³  force/(eV/Å)  pressure/GPa  cycles
   1  -336.84006    276.134        0.3313         2.668       9
   2  -336.90264    280.963        0.0146         0.131      12
   3  -336.90293    281.264        0.0032        -0.001      12

VASP's OSZICAR for K2Pb2O5, on the final 7×4×2 k-mesh:
       N       E                     dE             d eps       ncg     rms          rms(c)
DAV:   1    -0.336917816064E+03   -0.33692E+03   -0.37117E+00  7296   0.176E+01    0.211E+00
DAV:   2    -0.336903750296E+03    0.14066E-01   -0.22749E-01  8656   0.608E+00    0.941E-01
DAV:   3    -0.336906606557E+03   -0.28563E-02   -0.43893E-02  8312   0.169E+00    0.456E-01
DAV:   4    -0.336907165676E+03   -0.55912E-03   -0.82027E-03  9008   0.782E-01    0.135E-01
DAV:   5    -0.336907013195E+03    0.15248E-03   -0.12694E-03  8288   0.438E-01    0.766E-02
DAV:   6    -0.336907050172E+03   -0.36977E-04   -0.52942E-04  8584   0.170E-01    0.670E-02
DAV:   7    -0.336907020704E+03    0.29468E-04   -0.80686E-05  7112   0.120E-01    0.246E-02
DAV:   8    -0.336907022388E+03   -0.16845E-05   -0.23971E-05  5736   0.430E-02
   1 F= -.33690702E+03 E0= -.33690702E+03  d E =-.410246-109

K2Pb3O6, as DFT relaxed it:
Cm; a 12.565, b 3.373, c 9.164, α 90.0, β 108.4, γ 90.0
K 2a 0.001 0.000 0.010
K 2a 0.407 0.000 0.598
Pb 2a 0.127 0.500 0.423
Pb 2a 0.200 0.500 0.827
Pb 2a 0.297 0.000 0.173
O 2a 0.323 0.000 0.946
O 2a 0.177 0.500 0.058
O 2a 0.216 0.000 0.346
O 2a 0.407 0.500 0.264
O 2a 0.263 0.500 0.643
O 2a 0.083 0.000 0.754
K has 5 or 6 O at 2.60–2.92 Å; Pb has 3 or 6 O at 2.08–2.32 Å.

The relaxation of K2Pb3O6 on the coarser k-mesh, printed by the script:
step   energy/eV  volume/Å³  force/(eV/Å)  pressure/GPa  cycles
   1  -232.08457    181.743        0.3442         2.423       9
   2  -232.09163    185.398        0.3177         1.268      13
   3  -232.12484    184.409        0.0377         0.143      12
   4  -232.12545    184.321        0.0061          0.04      12

VASP's OSZICAR for K2Pb3O6, on the final 7×4×3 k-mesh:
       N       E                     dE             d eps       ncg     rms          rms(c)
DAV:   1    -0.232143523375E+03   -0.23214E+03   -0.24604E+00  9092   0.209E+01    0.150E+00
DAV:   2    -0.232126818245E+03    0.16705E-01   -0.21272E-01  9916   0.761E+00    0.754E-01
DAV:   3    -0.232126567797E+03    0.25045E-03   -0.39030E-02 10156   0.268E+00    0.372E-01
DAV:   4    -0.232126562161E+03    0.56366E-05   -0.83342E-03 10436   0.137E+00    0.159E-01
DAV:   5    -0.232126567790E+03   -0.56294E-05   -0.18522E-03  8948   0.634E-01    0.678E-02
DAV:   6    -0.232126598930E+03   -0.31140E-04   -0.59962E-04  9412   0.277E-01    0.577E-02
DAV:   7    -0.232126589726E+03    0.92040E-05   -0.87972E-05  9604   0.146E-01    0.267E-02
DAV:   8    -0.232126586324E+03    0.34020E-05   -0.29562E-05  7428   0.563E-02    0.566E-03
DAV:   9    -0.232126586832E+03   -0.50760E-06   -0.50037E-06  4996   0.287E-02
   1 F= -.23212659E+03 E0= -.23212659E+03  d E =-.158643E-58

K4Pb3O8, as DFT relaxed it:
C2/m; a 22.445, b 3.408, c 6.615, α 90.0, β 90.4, γ 90.0
K 4i 0.260 0.000 0.768
K 4i 0.104 0.000 0.099
Pb 4i 0.128 0.500 0.622
Pb 2c 0.000 0.000 0.500
O 4i 0.325 0.000 0.110
O 4i 0.065 0.000 0.731
O 4i 0.171 0.000 0.466
O 4i 0.445 0.000 0.619
K has 6 O at 2.58–2.84 Å; Pb has 6 O at 2.05–2.34 Å.

The relaxation of K4Pb3O8 on the coarser k-mesh, printed by the script:
step   energy/eV  volume/Å³  force/(eV/Å)  pressure/GPa  cycles
   1  -265.94677    249.566        0.3352         2.028      11
   2  -265.95519    254.589        0.3256         0.744      16
   3   -265.9897    252.997        0.0189         0.062      14

VASP's OSZICAR for K4Pb3O8, on the final 7×4×2 k-mesh:
       N       E                     dE             d eps       ncg     rms          rms(c)
DAV:   1    -0.266111105276E+03   -0.26611E+03   -0.30614E+00  8024   0.193E+01    0.263E+00
DAV:   2    -0.266018307252E+03    0.92798E-01   -0.42781E-01  8464   0.109E+01    0.137E+00
DAV:   3    -0.265997800353E+03    0.20507E-01   -0.90165E-02  8424   0.380E+00    0.673E-01
DAV:   4    -0.265992902266E+03    0.48981E-02   -0.41491E-02  8864   0.187E+00    0.326E-01
DAV:   5    -0.265992006837E+03    0.89543E-03   -0.71825E-03  8896   0.983E-01    0.191E-01
DAV:   6    -0.265991875250E+03    0.13159E-03   -0.18572E-03  8776   0.351E-01    0.111E-01
DAV:   7    -0.265991820152E+03    0.55098E-04   -0.45233E-04  9288   0.248E-01    0.632E-02
DAV:   8    -0.265991794969E+03    0.25183E-04   -0.15526E-04  8328   0.155E-01    0.149E-02
DAV:   9    -0.265991801126E+03   -0.61570E-05   -0.47002E-05  6792   0.562E-02    0.878E-03
DAV:  10    -0.265991804084E+03   -0.29578E-05   -0.78538E-06  4904   0.253E-02
   1 F= -.26599180E+03 E0= -.26599180E+03  d E =-.264493E-18

K2Pb3O5, as DFT relaxed it:
P-1; a 6.252, b 7.647, c 8.234, α 72.1, β 74.4, γ 72.5
K 2i 0.578 0.648 0.302
K 2i 0.792 0.952 0.902
Pb 2i 0.038 0.242 0.509
Pb 2i 0.399 0.846 0.696
Pb 2i 0.792 0.447 0.916
O 2i 0.826 0.909 0.234
O 2i 0.661 0.624 0.609
O 2i 0.507 0.709 0.967
O 2i 0.849 0.327 0.201
O 2i 0.694 0.003 0.578
K has 6 O at 2.65–3.01 Å; Pb has 3 to 6 O at 2.11–2.69 Å.

The relaxation of K2Pb3O5 on the coarser k-mesh, printed by the script:
step   energy/eV  volume/Å³  force/(eV/Å)  pressure/GPa  cycles
   1  -450.89009    352.308        0.4401         1.744       8
   2  -450.87625    345.303        0.4546         2.572      14
   3  -450.96438    351.366         0.075         0.208      12
   4  -450.96819    350.922        0.0258        -0.013      12
   5  -450.96904    350.472        0.0158         -0.01      13

VASP's OSZICAR for K2Pb3O5, on the final 4×4×3 k-mesh:
       N       E                     dE             d eps       ncg     rms          rms(c)
DAV:   1    -0.450962478224E+03   -0.45096E+03   -0.36832E+00  8320   0.181E+01    0.180E+00
DAV:   2    -0.450970217976E+03   -0.77398E-02   -0.36733E-01 10816   0.532E+00    0.104E+00
DAV:   3    -0.450971813345E+03   -0.15954E-02   -0.37021E-02 10160   0.164E+00    0.559E-01
DAV:   4    -0.450973217341E+03   -0.14040E-02   -0.10037E-02 10896   0.778E-01    0.184E-01
DAV:   5    -0.450973262007E+03   -0.44665E-04   -0.99351E-04  9896   0.378E-01    0.120E-01
DAV:   6    -0.450973283358E+03   -0.21351E-04   -0.31988E-04 10136   0.163E-01    0.754E-02
DAV:   7    -0.450973289176E+03   -0.58176E-05   -0.86947E-05  9960   0.899E-02    0.126E-02
DAV:   8    -0.450973290166E+03   -0.99004E-06   -0.62995E-06  4480   0.486E-02
   1 F= -.45097329E+03 E0= -.45097329E+03  d E =-.568361E-47

K2PbO3, as DFT relaxed it:
P63/mcm; a 5.989, b 5.989, c 12.314, α 90.0, β 90.0, γ 120.0
K 6g 0.690 0.690 0.750
K 2b 0.000 0.000 0.500
Pb 4d 0.333 0.667 0.000
O 12k 0.615 0.615 0.399
K has 6 O at 2.59–2.80 Å; Pb has 6 O at 2.24 Å.

The relaxation of K2PbO3 on the coarser k-mesh, printed by the script:
step   energy/eV  volume/Å³  force/(eV/Å)  pressure/GPa  cycles
   1  -391.68246    389.275        0.0463        -1.131       8
   2  -391.70719     381.54        0.0499          0.25      14
   3  -391.71026    382.486        0.0028         0.078      20

VASP's OSZICAR for K2PbO3, on the final 5×5×2 k-mesh:
       N       E                     dE             d eps       ncg     rms          rms(c)
DAV:   1    -0.391710568433E+03   -0.39171E+03   -0.46869E+00  3544   0.162E+01    0.262E+00
DAV:   2    -0.391717778282E+03   -0.72098E-02   -0.40011E-01  4880   0.501E+00    0.169E+00
DAV:   3    -0.391723109994E+03   -0.53317E-02   -0.37721E-02  4176   0.132E+00    0.744E-01
DAV:   4    -0.391724202780E+03   -0.10928E-02   -0.47075E-03  4688   0.493E-01    0.130E-01
DAV:   5    -0.391724247595E+03   -0.44815E-04   -0.64079E-04  4248   0.221E-01    0.830E-02
DAV:   6    -0.391724238971E+03    0.86241E-05   -0.45873E-05  3480   0.469E-02    0.230E-02
DAV:   7    -0.391724229794E+03    0.91766E-05   -0.11661E-05  2256   0.397E-02    0.125E-02
DAV:   8    -0.391724227702E+03    0.20919E-05   -0.10572E-05  2328   0.218E-02
   1 F= -.39172423E+03 E0= -.39172423E+03  d E =-.340594E-77

PbO, as DFT relaxed it:
P4/nmm (origin choice 1); a 3.985, b 3.985, c 5.025, α 90.0, β 90.0, γ 90.0
Pb 2c 0.500 0.000 0.236
O 2a 0.500 0.500 0.000
Pb has 4 O at 2.32 Å.

The relaxation of PbO on the coarser k-mesh, printed by the script:
step   energy/eV  volume/Å³  force/(eV/Å)  pressure/GPa  cycles
   1  -127.69711     84.921        0.1228        -0.824       8
   2   -127.7068     83.228        0.1306        -0.402      10
   3  -127.71627     79.609        0.0481         0.247      10
   4  -127.71657     79.813        0.0018         0.007      11

VASP's OSZICAR for PbO, on the final 6×6×5 k-mesh:
       N       E                     dE             d eps       ncg     rms          rms(c)
DAV:   1    -0.127782765850E+03   -0.12778E+03   -0.16720E+00  4128   0.115E+01    0.154E+00
DAV:   2    -0.127721828170E+03    0.60938E-01   -0.56727E-01  5248   0.476E+00    0.696E-01
DAV:   3    -0.127719608902E+03    0.22193E-02   -0.31322E-02  4032   0.145E+00    0.335E-01
DAV:   4    -0.127719691566E+03   -0.82664E-04   -0.67646E-03  4784   0.773E-01    0.940E-02
DAV:   5    -0.127719535571E+03    0.15599E-03   -0.10456E-03  4816   0.357E-01    0.335E-02
DAV:   6    -0.127719552179E+03   -0.16608E-04   -0.11076E-04  4112   0.795E-02    0.119E-02
DAV:   7    -0.127719550937E+03    0.12423E-05   -0.59169E-06  4224   0.252E-02    0.138E-03
DAV:   8    -0.127719551581E+03   -0.64452E-06   -0.41376E-07  2656   0.421E-03
   1 F= -.12771955E+03 E0= -.12771955E+03  d E =-.124614E-24

PbO2, as DFT relaxed it:
P42/mnm; a 4.964, b 4.964, c 3.413, α 90.0, β 90.0, γ 90.0
Pb 2a 0.000 0.000 0.000
O 4f 0.307 0.307 0.000
Pb has 6 O at 2.16–2.18 Å.

The relaxation of PbO2 on the coarser k-mesh, printed by the script:
step   energy/eV  volume/Å³  force/(eV/Å)  pressure/GPa  cycles
   1  -140.24211     85.017        0.0891         -1.02       9
   2  -140.24897     84.122        0.0162         0.037      10

VASP's OSZICAR for PbO2, on the final 7×5×5 k-mesh:
       N       E                     dE             d eps       ncg     rms          rms(c)
DAV:   1    -0.140243327414E+03   -0.14024E+03   -0.12698E+00  3360   0.169E+01    0.930E-01
DAV:   2    -0.140243872630E+03   -0.54522E-03   -0.63475E-02  4072   0.312E+00    0.488E-01
DAV:   3    -0.140244463065E+03   -0.59043E-03   -0.38542E-03  3472   0.813E-01    0.128E-01
DAV:   4    -0.140244632277E+03   -0.16921E-03   -0.42183E-04  3864   0.206E-01    0.272E-02
DAV:   5    -0.140244623292E+03    0.89846E-05   -0.53127E-05  3728   0.153E-01    0.839E-03
DAV:   6    -0.140244625645E+03   -0.23529E-05   -0.41158E-06  2448   0.214E-02    0.327E-03
DAV:   7    -0.140244624386E+03    0.12593E-05   -0.84931E-07  1736   0.114E-02
   1 F= -.14024462E+03 E0= -.14024462E+03  d E =-.158590E-05

The lowest states of the two searches for K2Pb3O6, in the potential:
group  atoms  Å³/atom  meV/atom
Cm        11    16.52       0.0
P-1       22    16.59       0.3
P-1       44    16.60       2.5
Cm        22    16.26       4.4
Cm        22    15.97       6.9
P-1       22    16.52       7.0
Cm        11    16.26       7.2
Cm        22    16.25      18.2
P-1       22    16.85      19.8
Cm        22    15.99      20.0
P-1       22    16.83      20.5
Cm        22    16.11      22.2

The lowest of them:
Cm; a 12.577, b 3.342, c 9.087, α 90.0, β 107.9, γ 90.0
K 2a 0.500 0.500 0.989
K 2a 0.092 0.500 0.405
Pb 2a 0.370 0.000 0.574
Pb 2a 0.300 0.000 0.173
Pb 2a 0.204 0.500 0.828
O 2a 0.179 0.500 0.055
O 2a 0.323 0.000 0.943
O 2a 0.284 0.500 0.653
O 2a 0.097 0.000 0.738
O 2a 0.235 0.000 0.356
O 2a 0.415 0.500 0.246
K has 5 or 6 O at 2.60–2.90 Å; Pb has 3 or 6 O at 2.06–2.29 Å.

The lowest states of the two searches for K2Pb3O7, in the potential:
group  atoms  Å³/atom  meV/atom
P21/m     24    14.70       0.0
C2/m      24    14.77       4.3
P21/m     48    15.38       7.0
P21/m     24    15.00      15.6
P2/c      24    14.91      21.3
P1        24    14.55      22.0
P-1       24    17.31      22.5
Pmc21     24    16.05      31.5
P1        24    17.25      31.7
P-1       24    17.30      33.8
P1        24    17.19      40.9
P1        24    16.13      46.1

The lowest of them:
P21/m; a 9.742, b 3.270, c 11.858, α 90.0, β 110.9, γ 90.0
K 2e 0.196 0.250 0.566
K 2e 0.801 0.250 0.948
Pb 2e 0.007 0.250 0.255
Pb 2e 0.583 0.250 0.133
Pb 2e 0.418 0.750 0.364
O 2e 0.066 0.750 0.381
O 2e 0.424 0.750 0.553
O 2e 0.212 0.750 0.741
O 2e 0.274 0.250 0.287
O 2e 0.503 0.250 0.786
O 2e 0.981 0.750 0.129
O 2e 0.622 0.750 0.020
K has 7 or 8 O at 2.59–3.08 Å; Pb has 6 O at 2.02–2.49 Å.

The lowest states of the two searches for K2Pb4O7, in the potential:
group  atoms  Å³/atom  meV/atom
P-1       26    17.37       0.0
P-1       26    17.37       0.0
P1        26    17.35      14.8
P1        26    16.72      24.5
P1        26    16.70      29.1
P1        26    16.97      29.6
P1        26    17.24      29.7
Cm        13    17.19      30.8
Cm        13    16.99      33.1
Cm        13    17.01      36.9
C2/m      13    16.81      40.5
P1        26    17.08      41.0

The lowest of them:
P-1; a 6.550, b 7.132, c 10.038, α 102.4, β 99.4, γ 90.0
K 2i 0.914 0.171 0.675
K 2i 0.424 0.172 0.677
Pb 2i 0.905 0.657 0.628
Pb 2i 0.409 0.656 0.629
Pb 2i 0.746 0.605 0.980
Pb 2i 0.238 0.861 0.953
O 2i 0.651 0.438 0.599
O 2i 0.149 0.437 0.600
O 2i 0.654 0.850 0.620
O 2i 0.159 0.854 0.633
O 2i 0.964 0.671 0.843
O 2i 0.457 0.668 0.844
O 2i 0.725 0.302 0.890
K has 6 O at 2.66–3.02 Å; Pb has 3 or 6 O at 2.11–2.26 Å.

The lowest states of the two searches for K2Pb2O5, in the potential:
group  atoms  Å³/atom  meV/atom
P21/m     18    15.34       0.0
P21/m     18    15.34       0.0
P21/m     18    15.29      15.4
P21/m     18    15.29      15.4
Cmcm      18    15.36      20.6
Cm        18    15.37      24.3
P21/m     18    15.48      25.0
P21/m     18    15.48      25.0
Cm        18    15.37      26.5
Cm        18    15.37      26.5
P21       18    15.83      34.7
Pm        18    15.78      34.8

The lowest of them:
P21/m; a 7.092, b 3.266, c 12.384, α 90.0, β 105.7, γ 90.0
K 2e 0.048 0.250 0.878
K 2e 0.349 0.250 0.366
Pb 2e 0.866 0.750 0.381
Pb 2e 0.546 0.250 0.887
O 2e 0.432 0.250 0.711
O 2e 0.254 0.250 0.114
O 2e 0.638 0.250 0.076
O 2e 0.178 0.750 0.506
O 2e 0.035 0.750 0.701
K has 6 or 7 O at 2.60–3.01 Å; Pb has 6 O at 2.11–2.33 Å.

The lowest states of the two searches for K2Pb3O5, in the potential:
group  atoms  Å³/atom  meV/atom
P-1       20    17.61       0.0
P-1       20    17.61       0.0
P-1       20    18.20       5.3
P1        20    17.64      13.2
P1        20    17.63      13.2
P-1       20    17.56      15.7
P-1       20    17.56      15.7
P1        20    17.62      16.1
P1        20    17.26      16.1
P1        20    17.25      16.1
P1        20    17.11      16.5
P-1       20    17.50      17.2

The lowest of them:
P-1; a 6.356, b 7.607, c 8.223, α 72.0, β 73.6, γ 72.3
K 2i 0.572 0.650 0.301
K 2i 0.797 0.948 0.900
Pb 2i 0.052 0.240 0.513
Pb 2i 0.401 0.846 0.695
Pb 2i 0.786 0.446 0.919
O 2i 0.823 0.911 0.234
O 2i 0.656 0.627 0.602
O 2i 0.505 0.710 0.965
O 2i 0.837 0.330 0.196
O 2i 0.687 0.002 0.577
K has 6 O at 2.62–3.04 Å; Pb has 3 or 6 O at 2.10–2.34 Å.

The lowest states of the two searches for K4Pb3O8, in the potential:
group  atoms  Å³/atom  meV/atom
C2/m      15    16.64       0.0
C2/m      15    16.64       0.0
C2/m      15    16.25       2.3
C2/m      15    16.25       2.3
P-1       15    16.53      12.1
P-1       15    16.53      12.1
Pm        30    16.41      12.6
P-1       15    16.87      13.0
P-1       15    16.87      13.0
C2/m      30    16.58      13.4
C2/m      30    16.58      13.4
P-1       15    16.12      17.3

The lowest of them:
C2/m; a 22.350, b 3.386, c 6.597, α 90.0, β 90.6, γ 90.0
K 4i 0.260 0.000 0.767
K 4i 0.103 0.000 0.098
Pb 4i 0.128 0.500 0.621
Pb 2c 0.000 0.000 0.500
O 4i 0.325 0.000 0.113
O 4i 0.065 0.000 0.730
O 4i 0.170 0.000 0.466
O 4i 0.445 0.000 0.618
K has 6 O at 2.57–2.83 Å; Pb has 6 O at 2.04–2.32 Å.
